# A search for the full decomposition for F1-1: LiScAlPbBr9

Its self-consistent runs, the preliminary ones and those for corrections included. Energies and band edges depend on the cutoff and k-points, and different programs and functionals share no zero
| Program | Functional | Cutoff (eV) | Cell | Å³/atom | k-points | Energy (eV) | Pressure (GPa) | Largest force (eV/Å) |
| --- | --- | --- | --- | --- | --- | --- | --- | --- |
| VASP | r2scan+rvv10 (spin) | 500 | Pb4Br8 | 31.817 | 8 | −339.42451 |  | 0.0451 |
| VASP | r2scan+rvv10 | 600 | Pb4Br8 | 30.312 | 6 | −339.47095 | 0.033 | 0.0109 |
| VASP | r2scan+rvv10 | 600 | Pb4Br8 | 30.312 | 18 | −339.50761 | −0.004 | 0.0193 |
| VASP | r2scan+rvv10 (spin) | 500 | Sc2Br6 | 32.650 | 5 | −121.11673 |  | 0.0426 |
| VASP | r2scan+rvv10 | 600 | Sc2Br6 | 30.027 | 4 | −121.20577 | −0.030 | 0.0059 |
| VASP | r2scan+rvv10 | 600 | Sc2Br6 | 30.029 | 4 | −121.20600 | −0.002 | 0.0016 |
| VASP | r2scan+rvv10 | 600 | Sc2Br6 | 30.029 | 18 | −121.20633 | −0.000 | 0.0005 |
| VASP | r2scan+rvv10 (spin) | 500 | Li4Al4Br16 | 30.062 | 5 | −286.59195 |  | 0.0345 |
| VASP | r2scan+rvv10 | 600 | Li4Al4Br16 | 28.004 | 4 | −286.73912 | −0.002 | 0.0147 |
| VASP | r2scan+rvv10 | 600 | Li4Al4Br16 | 28.004 | 14 | −286.74334 | 0.012 | 0.0147 |
| VASP | r2scan+rvv10 (spin) | 500 | Sc1Al3 | 17.205 | 10 | −35.51812 |  | 0.0000 |
| VASP | r2scan+rvv10 | 600 | Sc1Al3 | 16.955 | 10 | −35.45157 | 0.114 | 0.0000 |
| VASP | r2scan+rvv10 | 600 | Sc1Al3 | 16.955 | 70 | −35.51518 | −0.018 | 0.0000 |
| VASP | r2scan+rvv10 (spin) | 500 | Li1Pb1 | 22.267 | 10 | −60.14783 |  | 0.0000 |
| VASP | r2scan+rvv10 | 600 | Li1Pb1 | 21.941 | 28 | −60.26334 | −0.003 | 0.0000 |
| VASP | r2scan+rvv10 | 600 | Li1Pb1 | 21.941 | 110 | −60.25994 | −0.200 | 0.0000 |
| VASP | r2scan+rvv10 (spin) | 500 | Li2Pb2Sc2 | 20.916 | 8 | −149.61358 |  | 0.0000 |
| VASP | r2scan+rvv10 (spin) | 600 | Li2Pb2Sc2 | 20.594 | 15 | −149.70020 | 0.021 | 0.0000 |
| VASP | r2scan+rvv10 (spin) | 600 | Li2Pb2Sc2 | 20.594 | 15 | −149.70020 | 0.018 | 0.0000 |
| VASP | r2scan+rvv10 (spin) | 500 | Li2Pb2Sc2 | 20.594 | 24 | −149.66059 |  | 0.0000 |
| VASP | r2scan+rvv10 | 500 | Li2Pb2Sc2 | 20.594 | 24 | −149.66055 |  | 0.0000 |
| VASP | r2scan+rvv10 | 600 | Li2Pb2Sc2 | 20.594 | 48 | −149.69359 | 0.041 | 0.0000 |
| VASP | r2scan+rvv10 (spin) | 500 | Li8Pb3 | 18.760 | 10 | −203.45088 |  | 0.1208 |
| VASP | r2scan+rvv10 | 600 | Li8Pb3 | 18.682 | 14 | −203.42609 | −0.010 | 0.0121 |
| VASP | r2scan+rvv10 | 600 | Li8Pb3 | 18.682 | 70 | −203.49140 | −0.138 | 0.0717 |
| VASP | r2scan+rvv10 (spin) | 500 | Pb2Sc2 | 24.009 | 12 | −140.42526 |  | 0.0000 |
| VASP | r2scan+rvv10 | 600 | Pb2Sc2 | 23.892 | 12 | −140.45230 | −0.013 | 0.0000 |
| VASP | r2scan+rvv10 (spin) | 500 | Pb2Sc2 | 23.892 | 30 | −140.41923 |  | 0.0000 |
| VASP | r2scan+rvv10 | 500 | Pb2Sc2 | 23.892 | 30 | −140.41923 |  | 0.0000 |
| VASP | r2scan+rvv10 | 600 | Pb2Sc2 | 23.892 | 108 | −140.45340 | 0.103 | 0.0000 |
| VASP | r2scan+rvv10 (spin) | 500 | Sc12Pb10 | 24.666 | 4 | −731.23254 |  | 0.2644 |
| VASP | r2scan+rvv10 | 600 | Sc12Pb10 | 24.232 | 6 | −731.40351 | −0.016 | 0.0087 |
| VASP | r2scan+rvv10 (spin) | 500 | Sc12Pb10 | 24.232 | 15 | −731.23304 |  | 0.0453 |
| VASP | r2scan+rvv10 | 500 | Sc12Pb10 | 24.232 | 15 | −731.23305 |  | 0.0449 |
| VASP | r2scan+rvv10 | 600 | Sc12Pb10 | 24.232 | 24 | −731.38060 | 0.034 | 0.0579 |
| VASP | r2scan+rvv10 (spin) | 500 | Sc2Al4 | 17.812 | 8 | −57.12687 |  | 0.0000 |
| VASP | r2scan+rvv10 | 600 | Sc2Al4 | 17.883 | 8 | −57.15078 | 0.003 | 0.0000 |
| VASP | r2scan+rvv10 (spin) | 500 | Sc2Al4 | 17.883 | 16 | −57.03142 |  | 0.0000 |
| VASP | r2scan+rvv10 | 500 | Sc2Al4 | 17.883 | 16 | −57.03141 |  | 0.0000 |
| VASP | r2scan+rvv10 | 600 | Sc2Al4 | 17.883 | 22 | −57.02317 | −0.091 | 0.0000 |
| VASP | r2scan+rvv10 (spin) | 500 | Li13Pb5 | 19.149 | 7 | −337.49147 |  | 0.0819 |
| VASP | r2scan+rvv10 | 600 | Li13Pb5 | 18.712 | 7 | −337.57362 | 0.037 | 0.0138 |
| VASP | r2scan+rvv10 | 600 | Li13Pb5 | 18.712 | 27 | −337.63471 | −0.081 | 0.0502 |
| VASP | r2scan+rvv10 (spin) | 500 | Sc20Pb16 | 24.858 | 5 | −1181.29783 |  | 0.1901 |
| VASP | r2scan+rvv10 | 600 | Sc20Pb16 | 24.648 | 5 | −1181.60944 | −0.025 | 0.0118 |
| VASP | r2scan+rvv10 (spin) | 500 | Sc20Pb16 | 24.648 | 12 | −1181.22146 |  | 0.0651 |
| VASP | r2scan+rvv10 | 500 | Sc20Pb16 | 24.648 | 12 | −1181.22147 |  | 0.0620 |
| VASP | r2scan+rvv10 | 600 | Sc20Pb16 | 24.648 | 18 | −1181.50689 | −0.026 | 0.0537 |
